# The study of self-trapping for S3: RbCu2BO3

Its other runs
| Program | Run | Functional | Cutoff or basis | Atoms | k-mesh | Energy (eV) | Levels round the gap (eV) |
| --- | --- | --- | --- | --- | --- | --- | --- |
| VASP | supercell | pbesol | 420 eV | 84 | one point | −504.17973 | 0.822 0.940 2.913 3.079 |
| VASP | supercell | r2scan+rvv10 | 420 eV | 84 | one point | −838.35301 | 0.782 0.899 3.072 3.244 |
| VASP | supercell distorted for a carrier | pbesol | 420 eV | 84 | one point | −503.15785 | 0.820 0.968 1.447 2.932 |
| VASP | supercell distorted for a carrier | pbesol | 420 eV | 84 | one point | −503.34522 | 0.833 0.982 1.772 2.924 |
| VASP | supercell distorted for a carrier | pbesol | 420 eV | 84 | one point | −503.38730 | 0.835 0.986 1.815 2.923 |
| VASP | supercell distorted for a carrier | pbesol | 420 eV | 84 | one point | −503.13100 | 0.814 0.971 1.419 2.955 |
| VASP | supercell distorted for a carrier | pbesol | 420 eV | 84 | one point | −503.33496 | 0.845 0.989 1.814 2.877 |
| VASP | supercell distorted for a carrier | r2scan+rvv10 | 420 eV | 84 | one point | −837.23420 | 0.784 0.932 1.362 3.065 |
| VASP | supercell distorted for a carrier | r2scan+rvv10 | 420 eV | 84 | one point | −837.36671 | 0.799 0.951 1.686 3.041 |
| VASP | supercell | pbesol | 420 eV | 84 | one point | −504.17611 | 0.822 0.939 2.906 3.070 |
| VASP | supercell | pbesol | 420 eV | 84 | one point | −504.17802 | 0.821 0.939 2.907 3.073 |
| VASP | supercell distorted for a carrier | pbesol | 420 eV | 84 | one point | −503.25206 | 0.830 0.976 1.952 2.660 |
| VASP | supercell distorted for a carrier | pbesol | 420 eV | 84 | one point | −503.40193 | 0.741 0.933 2.461 2.523 |
| VASP | supercell distorted for a carrier | pbesol | 420 eV | 84 | one point | −503.32665 | 0.730 0.945 2.280 2.353 |
